# Inelastic neutron scattering: NaInAgHgO2, polymorph S175

The nominal charges in NaInAgHgO2 are Na +1, In +1, Ag +1, Hg +1 and O -2.

Inelastic neutron scattering of polymorph S175: peaks of a powder's coherent one-phonon spectrum at 20 K, from the learned potential's phonons, averaged over Q from 2 to 10 1/Å
A peak is a bin, 0.95 meV wide, that stands over three combined standard errors above the dip between it and any higher one. The search starts after the first bin that lies wholly above 0.1 THz, and at most the ten highest are listed.
| Energy (meV) | THz | S (fm² per meV and atom) | Standard error of S over ten batches of directions |
| --- | --- | --- | --- |
| 3.3 | 0.81 | 0.5144 | ±0.0066 |
| 14.8 | 3.57 | 0.0563 | ±0.0011 |
| 17.6 | 4.26 | 0.0465 | ±0.0010 |
| 19.5 | 4.72 | 0.0423 | ±0.0007 |
| 24.3 | 5.87 | 0.0318 | ±0.0009 |
| 45.2 | 10.94 | 0.0628 | ±0.0019 |
| 51.0 | 12.32 | 0.0417 | ±0.0020 |
| 55.7 | 13.47 | 0.0310 | ±0.0011 |
| 59.5 | 14.39 | 0.0461 | ±0.0017 |
| 66.2 | 16.01 | 0.0345 | ±0.0012 |

Limits and warnings
The bars cover the sampling alone. Incoherent scattering, absorption, scattering by several phonons and the modes' widths are left out, as is which Q and E an instrument can reach.
In S175 62% of the rms force at 600 K isn't harmonic, so its values at that temperature and above are rough.
For Hg in S175 54% of the rms force isn't harmonic at 300 K, so that element's motion is rough from there.
No separate long-range electric term is added to the phonons, so the splitting of longitudinal from transverse optical modes is missing at Γ and rough near it.
Neutrons are strongly absorbed by natural Hg and In, and that absorption is left out.

Wall time and hardware
The phonons, the pair distributions and the neutron spectra together, in the learned potential, for S175 (24 atoms in the cell): 35 s on one H100 and 20 CPU cores, both shared with up to five other calculations.
